# The linear electro-optic effect: Al5N3P2O12, polymorph S1

The nominal charges in Al5N3P2O12 are Al +3, N +5, P -3 and O -2.

The modes are from r²SCAN+rVV10, and the response to a field from r²SCAN, in our DFT code.

A field changes the inverse of ε∞ by r times the field, which is the linear electro-optic effect. In a field too fast for the crystal to change its shape, r has two parts. The electrons' is −4d/n⁴ along a principal axis, from the second-harmonic tensor d that was calculated with the piezoelectricity. In pm/V, with the light's pairs xx, yy, zz, yz, xz and xy as rows and the field along x, y and z as columns, it is:

```
-0.174   0.044  -0.226
-0.069  -0.159   0.073
-0.131  -0.220  -0.140
-0.001   0.075  -0.219
-0.228   0.000  -0.129
 0.041  -0.069   0.001
```

The ions' part comes from modes that both carry a dipole p and have a Raman tensor R. A field E moves the mode by p·E/ω², which changes ε∞ by 4πR/V times that. The dipoles and tensors are those calculated for the infrared and Raman spectra. Each mode gives the following to r₂₂, the largest entry of the whole, and to its own largest entry, in pm/V:

| cm⁻¹ | Symmetry | Size of p (e/√amu) | Size of R (Å²/√amu) | To r₂₂ | Its largest |
| --- | --- | --- | --- | --- | --- |
| 56.7 | A | 0.0478 | 0.189 | -0.1909 | 0.1909 |
| 68.1 | A | 0.0582 | 0.219 | -0.1182 | 0.1205 |
| 81.7 | A | 0.0643 | 0.206 | -0.1633 | 0.1633 |
| 91.6 | A | 0.0922 | 0.253 | -0.0461 | 0.1418 |
| 102.5 | A | 0.0337 | 0.236 | 0.0014 | 0.0340 |
| 104.7 | A | 0.0494 | 0.122 | -0.0130 | 0.0187 |
| 111.0 | A | 0.0526 | 0.228 | -0.0297 | 0.0699 |
| 113.3 | A | 0.0438 | 0.315 | 0.0176 | 0.0450 |
| 115.4 | A | 0.0505 | 0.302 | 0.0021 | 0.0575 |
| 118.5 | A | 0.0483 | 0.261 | 0.0025 | 0.0435 |
| 127.1 | A | 0.0242 | 0.436 | -0.0077 | 0.0377 |
| 130.4 | A | 0.0595 | 0.308 | -0.0100 | 0.0659 |
| 134.3 | A | 0.0479 | 0.446 | -0.0374 | 0.0397 |
| 139.5 | A | 0.0662 | 0.270 | -0.0107 | 0.0349 |
| 143.7 | A | 0.0779 | 0.640 | -0.0221 | 0.0809 |
| 148.6 | A | 0.1032 | 0.283 | 0.0020 | 0.0717 |
| 151.8 | A | 0.0488 | 0.278 | 0.0106 | 0.0344 |
| 158.5 | A | 0.1285 | 0.455 | -0.1716 | 0.1716 |
| 160.6 | A | 0.2046 | 0.299 | -0.0066 | 0.1771 |
| 166.8 | A | 0.0905 | 0.330 | 0.0701 | 0.0701 |
| 174.1 | A | 0.0570 | 0.437 | -0.0213 | 0.0329 |
| 176.6 | A | 0.1584 | 0.328 | -0.0131 | 0.0856 |
| 182.2 | A | 0.0489 | 0.571 | 0.0013 | 0.0344 |
| 184.1 | A | 0.0800 | 0.328 | 0.0094 | 0.0403 |
| 187.2 | A | 0.0638 | 0.501 | -0.0539 | 0.0539 |
| 192.0 | A | 0.1168 | 0.169 | -0.0085 | 0.0185 |
| 197.5 | A | 0.0279 | 0.388 | -0.0036 | 0.0164 |
| 199.8 | A | 0.3037 | 0.352 | -0.0013 | 0.1216 |
| 206.1 | A | 0.1575 | 0.287 | 0.0057 | 0.0502 |
| 210.7 | A | 0.2354 | 0.244 | -0.0463 | 0.0763 |
| 215.3 | A | 0.0806 | 0.259 | 0.0133 | 0.0151 |
| 221.3 | A | 0.1839 | 0.404 | -0.0294 | 0.0968 |
| 222.4 | A | 0.1806 | 0.314 | -0.0144 | 0.0490 |
| 234.7 | A | 0.3168 | 0.253 | -0.0563 | 0.0642 |
| 242.6 | A | 0.2383 | 0.129 | 0.0131 | 0.0268 |
| 245.6 | A | 0.0547 | 0.287 | -0.0012 | 0.0108 |
| 248.9 | A | 0.2048 | 0.320 | 0.0059 | 0.0467 |
| 254.5 | A | 0.1206 | 0.517 | 0.0607 | 0.0607 |
| 255.3 | A | 0.1388 | 0.292 | 0.0031 | 0.0487 |
| 263.3 | A | 0.1625 | 0.630 | 0.0154 | 0.0871 |
| 266.0 | A | 0.1792 | 0.258 | 0.0423 | 0.0423 |
| 278.7 | A | 0.3270 | 0.245 | 0.0345 | 0.0470 |
| 283.4 | A | 0.2638 | 0.264 | 0.0024 | 0.0335 |
| 284.2 | A | 0.1637 | 0.285 | 0.0140 | 0.0407 |
| 285.8 | A | 0.1980 | 0.440 | 0.0061 | 0.0555 |
| 299.1 | A | 0.3694 | 0.136 | -0.0024 | 0.0233 |
| 305.3 | A | 0.2905 | 0.336 | -0.0177 | 0.0504 |
| 309.2 | A | 0.2044 | 0.399 | 0.0131 | 0.0556 |
| 314.0 | A | 0.2350 | 0.604 | 0.0094 | 0.1117 |
| 324.0 | A | 0.1862 | 0.267 | -0.0007 | 0.0272 |
| 335.4 | A | 0.2321 | 0.327 | 0.0336 | 0.0453 |
| 343.8 | A | 0.4276 | 0.227 | 0.0230 | 0.0314 |
| 349.6 | A | 0.2415 | 0.448 | -0.0629 | 0.0629 |
| 353.7 | A | 0.3021 | 0.146 | -0.0028 | 0.0200 |
| 356.4 | A | 0.2745 | 0.406 | -0.0518 | 0.0518 |
| 369.3 | A | 0.5118 | 0.374 | 0.0592 | 0.0843 |
| 378.8 | A | 0.5637 | 0.441 | -0.0899 | 0.0899 |
| 381.0 | A | 0.4075 | 0.266 | 0.0165 | 0.0319 |
| 391.5 | A | 0.1655 | 0.594 | 0.0003 | 0.0500 |
| 396.9 | A | 0.1613 | 0.459 | 0.0116 | 0.0175 |
| 400.7 | A | 0.2844 | 0.360 | 0.0059 | 0.0457 |
| 410.9 | A | 0.2929 | 0.926 | 0.0209 | 0.0759 |
| 420.9 | A | 0.2677 | 0.505 | -0.0023 | 0.0512 |
| 426.6 | A | 0.2094 | 0.497 | -0.0084 | 0.0236 |
| 436.7 | A | 0.3495 | 0.290 | -0.0134 | 0.0220 |
| 438.4 | A | 0.6473 | 0.260 | 0.0112 | 0.0535 |
| 448.8 | A | 0.2177 | 0.648 | -0.0294 | 0.0310 |
| 450.9 | A | 0.7187 | 0.414 | -0.0034 | 0.0694 |
| 466.2 | A | 0.2895 | 0.238 | 0.0217 | 0.0217 |
| 468.1 | A | 0.4500 | 0.292 | -0.0121 | 0.0473 |
| 472.2 | A | 0.4999 | 0.237 | -0.0140 | 0.0364 |
| 487.2 | A | 0.4013 | 0.590 | 0.0479 | 0.0624 |
| 489.2 | A | 0.3965 | 0.497 | -0.0046 | 0.0584 |
| 504.1 | A | 0.4578 | 0.294 | 0.0006 | 0.0388 |
| 506.2 | A | 0.6868 | 0.686 | 0.0746 | 0.0974 |
| 517.9 | A | 0.3971 | 0.225 | 0.0075 | 0.0212 |
| 520.8 | A | 0.3571 | 0.478 | 0.0460 | 0.0460 |
| 529.2 | A | 0.5057 | 0.427 | -0.0240 | 0.0383 |
| 538.3 | A | 0.4748 | 0.559 | 0.0168 | 0.0660 |
| 538.5 | A | 0.5127 | 0.464 | 0.0366 | 0.0449 |
| 554.0 | A | 0.5658 | 0.470 | 0.0487 | 0.0487 |
| 568.9 | A | 0.5594 | 0.475 | -0.0143 | 0.0410 |
| 569.8 | A | 0.3671 | 0.515 | 0.0036 | 0.0311 |
| 575.6 | A | 0.3608 | 0.327 | 0.0068 | 0.0174 |
| 581.5 | A | 0.3359 | 0.502 | 0.0036 | 0.0367 |
| 594.9 | A | 1.0149 | 0.324 | 0.0027 | 0.0600 |
| 602.1 | A | 0.6456 | 0.224 | -0.0001 | 0.0160 |
| 612.2 | A | 0.7729 | 0.303 | 0.0318 | 0.0318 |
| 631.3 | A | 0.4375 | 0.392 | -0.0147 | 0.0244 |
| 643.2 | A | 0.3394 | 0.447 | 0.0256 | 0.0256 |
| 656.9 | A | 0.4428 | 0.390 | 0.0000 | 0.0237 |
| 663.2 | A | 0.2003 | 0.454 | 0.0078 | 0.0106 |
| 669.8 | A | 0.5604 | 0.534 | 0.0020 | 0.0403 |
| 675.8 | A | 0.7315 | 0.219 | -0.0011 | 0.0171 |
| 679.6 | A | 0.7490 | 0.766 | 0.0214 | 0.0542 |
| 683.4 | A | 0.6662 | 0.397 | -0.0077 | 0.0322 |
| 692.4 | A | 0.5358 | 0.413 | -0.0184 | 0.0235 |
| 699.4 | A | 0.2396 | 0.656 | -0.0161 | 0.0173 |
| 706.3 | A | 0.7563 | 0.517 | -0.0079 | 0.0304 |
| 709.0 | A | 0.1872 | 0.292 | 0.0000 | 0.0045 |
| 722.1 | A | 0.6718 | 0.661 | -0.0306 | 0.0459 |
| 741.2 | A | 0.8526 | 0.118 | -0.0012 | 0.0078 |
| 753.3 | A | 0.5836 | 0.234 | 0.0144 | 0.0144 |
| 765.0 | A | 0.5504 | 0.449 | -0.0159 | 0.0254 |
| 771.0 | A | 0.4171 | 0.360 | 0.0023 | 0.0112 |
| 838.4 | A | 0.7539 | 0.199 | 0.0070 | 0.0100 |
| 857.5 | A | 0.9893 | 0.335 | -0.0139 | 0.0216 |
| 860.6 | A | 0.7475 | 0.361 | 0.0136 | 0.0181 |
| 877.2 | A | 0.5483 | 0.467 | 0.0014 | 0.0189 |
| 897.5 | A | 0.7667 | 0.694 | 0.0005 | 0.0414 |
| 921.2 | A | 0.7633 | 0.679 | -0.0047 | 0.0379 |
| 944.5 | A | 0.2030 | 0.562 | 0.0002 | 0.0054 |
| 963.2 | A | 1.0313 | 1.026 | -0.0014 | 0.0489 |
| 1037.0 | A | 0.7695 | 0.332 | -0.0005 | 0.0092 |
| 1059.4 | A | 0.9438 | 0.857 | -0.0020 | 0.0386 |
| 1080.7 | A | 0.5107 | 0.675 | -0.0001 | 0.0172 |
| 1082.7 | A | 0.1852 | 1.913 | -0.0059 | 0.0192 |
| 1095.8 | A | 0.8393 | 0.641 | -0.0083 | 0.0242 |
| 1097.5 | A | 0.7897 | 0.631 | 0.0034 | 0.0375 |
| 1108.9 | A | 0.8416 | 0.777 | -0.0238 | 0.0351 |
| 1121.5 | A | 0.8795 | 0.886 | 0.0374 | 0.0374 |
| 1136.7 | A | 1.1579 | 0.534 | 0.0062 | 0.0203 |
| 1143.5 | A | 1.0958 | 1.057 | -0.0031 | 0.0488 |
| 1151.6 | A | 0.4579 | 0.592 | -0.0067 | 0.0145 |
| 1181.1 | A | 0.9331 | 0.478 | 0.0004 | 0.0143 |
| 1188.1 | A | 0.5375 | 0.956 | 0.0288 | 0.0288 |
| 2403.7 | A | 0.0441 | 4.457 | -0.0022 | 0.0022 |
| 2403.9 | A | 0.0326 | 1.595 | 0.0000 | 0.0008 |
| 2429.6 | A | 0.0899 | 8.060 | 0.0001 | 0.0054 |

Together with the electrons' part, the tensor at zero strain is:

```
-0.179  -0.034  -0.314
-0.220  -0.716  -0.134
 0.049  -0.591  -0.382
-0.021   0.227  -0.254
-0.145  -0.057  -0.096
 0.073  -0.327  -0.062
```

So r₂₂ is -0.159 from the electrons plus -0.558 from the ions, or -0.716 pm/V. The estimate for d gives an error under 0.001, an error of 0.0525 Å² in each atom's Raman slopes 0.034, the tests of the frequencies 0.000 and the error of ε∞ 0.005, which is 0.035 in quadrature. A slow field also strains the crystal, which adds a part that isn't included. The light's frequency is taken as zero.

The error bars are numerical, and rounded up. They leave out the functional's own error, which is usually the larger, and all effects of temperature.
